# A search under pressure: Sc2Ti3Si3H30

DFT here is VASP in r²SCAN+rVV10.

P1 at 20 GPa, as DFT relaxed it:
P1; a 3.286, b 5.270, c 12.331, α 90.8, β 96.6, γ 90.3
Sc 0.451 0.368 0.400
Sc 0.351 0.713 0.168
Ti 0.850 0.202 0.168
Ti 0.004 0.134 0.605
Ti 0.934 0.876 0.365
Si 0.893 0.142 0.807
Si 0.155 0.645 0.930
Si 0.752 0.686 0.616
H 0.073 0.479 0.613
H 0.322 0.101 0.111
H 0.651 0.206 0.012
H 0.981 0.200 0.463
H 0.455 0.007 0.412
H 0.457 0.616 0.520
H 0.696 0.369 0.847
H 0.889 0.630 0.261
H 0.268 0.398 0.974
H 0.917 0.230 0.322
H 0.654 0.233 0.688
H 0.877 0.165 0.010
H 0.374 0.363 0.225
H 0.509 0.259 0.554
H 0.240 0.235 0.738
H 0.526 0.954 0.606
H 0.826 0.893 0.110
H 0.200 0.075 0.900
H 0.090 0.866 0.690
H 0.150 0.991 0.253
H 0.004 0.846 0.525
H 0.619 0.922 0.804
H 0.622 0.991 0.253
H 0.219 0.673 0.816
H 0.423 0.711 0.338
H 0.574 0.613 0.715
H 0.717 0.686 0.934
H 0.828 0.523 0.107
H 0.965 0.564 0.424
H 0.321 0.834 0.013
Sc has 11 or 12 H at 1.91–2.17 Å; Ti has 10 or 11 H at 1.71–2.08 Å; Si has 4 to 6 H at 1.45–1.70 Å; H–H contacts of 0.78 Å; Ti–Si contacts of 2.51–2.56 Å; Ti–Ti contacts of 2.98 Å.

VASP's OSZICAR for P1 at 20 GPa, and the stress from its OUTCAR, to which the script adds a correction for the finite basis (the Pulay stress):
       N       E                     dE             d eps       ncg     rms          rms(c)
DAV:   1    -0.202820770493E+03   -0.20282E+03   -0.54233E+00 27112   0.158E+01    0.500E+00
DAV:   2    -0.203398427553E+03   -0.57766E+00   -0.13630E+01 28536   0.232E+01    0.714E+00
DAV:   3    -0.202246925975E+03    0.11515E+01   -0.34318E+00 27064   0.145E+01    0.199E+00
DAV:   4    -0.202271804429E+03   -0.24878E-01   -0.22771E-01 30080   0.361E+00    0.170E+00
DAV:   5    -0.202270136741E+03    0.16677E-02   -0.52233E-02 29536   0.191E+00    0.102E+00
DAV:   6    -0.202273284432E+03   -0.31477E-02   -0.30267E-02 30248   0.156E+00    0.536E-01
DAV:   7    -0.202269110170E+03    0.41743E-02   -0.15875E-02 28688   0.107E+00    0.125E-01
DAV:   8    -0.202269226668E+03   -0.11650E-03   -0.17631E-03 30400   0.286E-01    0.420E-02
DAV:   9    -0.202269230638E+03   -0.39696E-05   -0.22114E-04 28128   0.108E-01    0.188E-02
DAV:  10    -0.202269237187E+03   -0.65497E-05   -0.17310E-05 17232   0.500E-02
   1 F= -.20226924E+03 E0= -.20225797E+03  d E =-.225263E-01
  in kB     188.69337   190.94548   190.42005    -0.28291    -0.07505     0.09715
  external pressure =      190.02 kB  Pullay stress =        0.00 kB

P2 at 20 GPa, as DFT relaxed it:
P1; a 3.286, b 5.277, c 12.330, α 90.9, β 96.9, γ 90.1
Sc 0.419 0.368 0.401
Sc 0.314 0.712 0.169
Ti 0.816 0.201 0.169
Ti 0.977 0.134 0.606
Ti 0.903 0.876 0.366
Si 0.874 0.146 0.809
Si 0.314 0.647 0.932
Si 0.728 0.686 0.617
H 0.048 0.478 0.615
H 0.288 0.100 0.112
H 0.622 0.184 0.013
H 0.952 0.201 0.464
H 0.424 0.007 0.413
H 0.430 0.615 0.522
H 0.665 0.370 0.847
H 0.855 0.630 0.262
H 0.234 0.406 0.980
H 0.884 0.230 0.323
H 0.631 0.233 0.689
H 0.858 0.185 0.012
H 0.339 0.363 0.226
H 0.481 0.259 0.555
H 0.217 0.234 0.738
H 0.501 0.954 0.607
H 0.790 0.892 0.111
H 0.188 0.089 0.902
H 0.069 0.865 0.691
H 0.119 0.991 0.255
H 0.977 0.846 0.526
H 0.609 0.924 0.807
H 0.590 0.990 0.254
H 0.141 0.672 0.818
H 0.391 0.710 0.339
H 0.552 0.614 0.716
H 0.237 0.842 0.013
H 0.784 0.523 0.109
H 0.933 0.564 0.425
H 0.756 0.684 0.934
Sc has 11 or 12 H at 1.91–2.17 Å; Ti has 10 or 11 H at 1.71–1.98 Å; Si has 4 to 6 H at 1.45–1.71 Å; H–H contacts of 0.78 Å; Ti–Si contacts of 2.51–2.57 Å; Ti–Ti contacts of 2.98 Å.

VASP's OSZICAR for P2 at 20 GPa, and the stress from its OUTCAR, to which the script adds a correction for the finite basis (the Pulay stress):
       N       E                     dE             d eps       ncg     rms          rms(c)
DAV:   1    -0.202785681912E+03   -0.20279E+03   -0.52611E+00 26992   0.156E+01    0.493E+00
DAV:   2    -0.203331773027E+03   -0.54609E+00   -0.12951E+01 28360   0.226E+01    0.696E+00
DAV:   3    -0.202238969820E+03    0.10928E+01   -0.32657E+00 27136   0.141E+01    0.196E+00
DAV:   4    -0.202265716165E+03   -0.26746E-01   -0.22471E-01 30240   0.363E+00    0.168E+00
DAV:   5    -0.202262682791E+03    0.30334E-02   -0.55136E-02 29432   0.193E+00    0.976E-01
DAV:   6    -0.202265415674E+03   -0.27329E-02   -0.29294E-02 30112   0.153E+00    0.516E-01
DAV:   7    -0.202261433127E+03    0.39825E-02   -0.15413E-02 28576   0.105E+00    0.117E-01
DAV:   8    -0.202261553125E+03   -0.12000E-03   -0.16308E-03 30184   0.273E-01    0.374E-02
DAV:   9    -0.202261559856E+03   -0.67307E-05   -0.20742E-04 28000   0.109E-01    0.183E-02
DAV:  10    -0.202261565157E+03   -0.53010E-05   -0.17215E-05 16968   0.499E-02
   1 F= -.20226157E+03 E0= -.20225046E+03  d E =-.222031E-01
  in kB     188.61283   190.98853   190.77862    -0.37981    -0.03120     0.00049
  external pressure =      190.13 kB  Pullay stress =        0.00 kB

P3 at 20 GPa, as DFT relaxed it:
P1; a 3.286, b 5.271, c 12.321, α 88.9, β 83.0, γ 89.6
Sc 0.910 0.409 0.605
Sc 0.804 0.752 0.838
Ti 0.304 0.242 0.837
Ti 0.504 0.178 0.400
Ti 0.397 0.917 0.641
Si 0.374 0.187 0.199
Si 0.799 0.688 0.075
Si 0.801 0.733 0.389
H 0.486 0.524 0.390
H 0.114 0.221 0.995
H 0.779 0.141 0.895
H 0.447 0.241 0.543
H 0.919 0.048 0.594
H 0.005 0.659 0.485
H 0.685 0.125 0.106
H 0.375 0.272 0.684
H 0.732 0.273 0.265
H 0.080 0.031 0.752
H 0.151 0.287 0.318
H 0.350 0.225 0.995
H 0.608 0.031 0.752
H 0.004 0.304 0.451
H 0.166 0.411 0.159
H 0.022 0.999 0.399
H 0.280 0.932 0.895
H 0.239 0.729 0.073
H 0.520 0.911 0.314
H 0.830 0.404 0.780
H 0.462 0.888 0.481
H 0.105 0.967 0.201
H 0.349 0.671 0.745
H 0.619 0.712 0.189
H 0.885 0.751 0.668
H 0.074 0.658 0.291
H 0.726 0.445 0.028
H 0.276 0.563 0.898
H 0.417 0.605 0.582
H 0.718 0.881 0.992
Sc has 11 or 12 H at 1.91–2.18 Å; Ti has 10 or 11 H at 1.71–2.07 Å; Si has 4 to 6 H at 1.45–1.71 Å; H–H contacts of 0.77 Å; Ti–Si contacts of 2.53–2.56 Å; Ti–Ti contacts of 2.98 Å.

VASP's OSZICAR for P3 at 20 GPa, and the stress from its OUTCAR, to which the script adds a correction for the finite basis (the Pulay stress):
       N       E                     dE             d eps       ncg     rms          rms(c)
DAV:   1    -0.209579150199E+03   -0.20958E+03   -0.41519E+01 28984   0.419E+01    0.152E+01
DAV:   2    -0.212805766362E+03   -0.32266E+01   -0.13320E+02 29064   0.938E+01    0.178E+01
DAV:   3    -0.204142498523E+03    0.86633E+01   -0.28825E+01 28256   0.474E+01    0.911E+00
DAV:   4    -0.203282006303E+03    0.86049E+00   -0.22558E+00 29392   0.815E+00    0.716E+00
DAV:   5    -0.202795116115E+03    0.48689E+00   -0.27212E-01 30424   0.450E+00    0.580E+00
DAV:   6    -0.202290163705E+03    0.50495E+00   -0.55656E-01 32584   0.579E+00    0.298E+00
DAV:   7    -0.202177556932E+03    0.11261E+00   -0.41199E-01 32448   0.560E+00    0.592E-01
DAV:   8    -0.202199797279E+03   -0.22240E-01   -0.54359E-02 29232   0.239E+00    0.825E-01
DAV:   9    -0.202189366418E+03    0.10431E-01   -0.24654E-02 28480   0.161E+00    0.142E-01
DAV:  10    -0.202190421382E+03   -0.10550E-02   -0.32507E-03 29424   0.408E-01    0.136E-01
DAV:  11    -0.202190137428E+03    0.28395E-03   -0.10753E-03 30120   0.325E-01    0.267E-02
DAV:  12    -0.202190178809E+03   -0.41380E-04   -0.24717E-04 29920   0.967E-02    0.232E-02
DAV:  13    -0.202190173131E+03    0.56778E-05   -0.24650E-05 16272   0.671E-02
   1 F= -.20219017E+03 E0= -.20218016E+03  d E =-.200357E-01
  in kB     189.16384   191.24460   191.02491     0.00396     0.13061     0.03608
  external pressure =      190.48 kB  Pullay stress =        0.00 kB

TiSi2 at 20 GPa, as DFT relaxed it:
Fddd (origin choice 1); a 4.595, b 7.878, c 8.284, α 90.0, β 90.0, γ 90.0
Ti 8a 0.000 0.000 0.000
Si 16f 0.500 0.837 0.000
Ti has 14 neighbours at 2.47–3.08 Å; Si has 5 neighbours at 2.47–2.65 Å.

VASP's OSZICAR for TiSi2 at 20 GPa, and the stress from its OUTCAR, to which the script adds a correction for the finite basis (the Pulay stress):
       N       E                     dE             d eps       ncg     rms          rms(c)
DAV:   1    -0.678507690220E+02   -0.67851E+02   -0.27551E+00 23328   0.336E+01    0.488E+00
DAV:   2    -0.674687077037E+02    0.38206E+00   -0.18008E+00 22272   0.228E+01    0.206E+00
DAV:   3    -0.674350643661E+02    0.33643E-01   -0.16434E-01 22360   0.785E+00    0.132E+00
DAV:   4    -0.674368671253E+02   -0.18028E-02   -0.11335E-02 22680   0.639E-01    0.191E-01
DAV:   5    -0.674366875785E+02    0.17955E-03   -0.73744E-04 22920   0.442E-01    0.355E-02
DAV:   6    -0.674366980646E+02   -0.10486E-04   -0.87909E-05 18208   0.644E-02    0.113E-02
DAV:   7    -0.674367007232E+02   -0.26587E-05   -0.44021E-06 13976   0.214E-02    0.445E-03
DAV:   8    -0.674367014227E+02   -0.69947E-06   -0.97658E-07 11096   0.256E-02
   1 F= -.67436701E+02 E0= -.67432552E+02  d E =-.829835E-02
  in kB     197.37098   191.22045   184.94852     0.00000     0.00000    -0.00000
  external pressure =      191.18 kB  Pullay stress =        0.00 kB

TiH2 at 20 GPa, as DFT relaxed it:
I4/mmm; a 3.103, b 3.103, c 3.941, α 90.0, β 90.0, γ 90.0
Ti 2a 0.000 0.000 0.000
H 4d 0.000 0.500 0.250
Ti has 8 H at 1.84 Å; Ti–Ti contacts of 2.95 Å.

VASP's OSZICAR for TiH2 at 20 GPa, and the stress from its OUTCAR, to which the script adds a correction for the finite basis (the Pulay stress):
       N       E                     dE             d eps       ncg     rms          rms(c)
DAV:   1    -0.233093735277E+02   -0.23309E+02   -0.22417E-01 47928   0.604E+00    0.445E-01
DAV:   2    -0.233084058464E+02    0.96768E-03   -0.39325E-03 50712   0.145E+00    0.192E-01
DAV:   3    -0.233086528994E+02   -0.24705E-03   -0.47781E-04 50396   0.242E-01    0.942E-02
DAV:   4    -0.233088271927E+02   -0.17429E-03   -0.17859E-04 49664   0.143E-01    0.142E-02
DAV:   5    -0.233088315879E+02   -0.43952E-05   -0.72124E-06 49716   0.460E-02    0.516E-03
DAV:   6    -0.233088318316E+02   -0.24371E-06   -0.22534E-07 25932   0.115E-02
   1 F= -.23308832E+02 E0= -.23307248E+02  d E =-.316690E-02
  in kB     179.77361   179.77361   181.80213    -0.00000    -0.00000    -0.00000
  external pressure =      180.45 kB  Pullay stress =        0.00 kB

ScH3 at 20 GPa, as DFT relaxed it:
P63cm; a 5.517, b 5.517, c 5.735, α 90.0, β 90.0, γ 120.0
Sc 6c 0.670 0.670 0.751
H 6c 0.306 0.306 0.593
H 6c 0.354 0.354 0.910
H 2a 0.000 0.000 0.829
H 4b 0.333 0.667 0.693
Sc has 11 H at 1.88–2.20 Å.

VASP's OSZICAR for ScH3 at 20 GPa, and the stress from its OUTCAR, to which the script adds a correction for the finite basis (the Pulay stress):
       N       E                     dE             d eps       ncg     rms          rms(c)
DAV:   1    -0.156544973685E+03   -0.15654E+03   -0.24144E+00  3192   0.120E+01    0.144E+00
DAV:   2    -0.156521268880E+03    0.23705E-01   -0.20465E-01  3680   0.454E+00    0.616E-01
DAV:   3    -0.156520103190E+03    0.11657E-02   -0.36910E-02  3840   0.176E+00    0.210E-01
DAV:   4    -0.156520493110E+03   -0.38992E-03   -0.31857E-03  3744   0.771E-01    0.110E-01
DAV:   5    -0.156520626214E+03   -0.13310E-03   -0.43295E-04  3720   0.205E-01    0.215E-02
DAV:   6    -0.156520622669E+03    0.35448E-05   -0.58511E-05  3368   0.680E-02
   1 F= -.15652062E+03 E0= -.15652062E+03  d E =-.843707E-09
  in kB     189.47879   189.47879   180.87079     0.00000     0.00000     0.00000
  external pressure =      186.61 kB  Pullay stress =        0.00 kB

H at 20 GPa, as DFT relaxed it:
Cmce; a 3.221, b 3.178, c 3.208, α 90.0, β 90.0, γ 90.0
H 8f 0.500 0.083 0.579
H–H contacts of 0.73 Å.

VASP's OSZICAR for H at 20 GPa, and the stress from its OUTCAR, to which the script adds a correction for the finite basis (the Pulay stress):
       N       E                     dE             d eps       ncg     rms          rms(c)
DAV:   1    -0.129631090448E+02   -0.12963E+02   -0.15669E-01 12352   0.181E+00    0.143E-01
DAV:   2    -0.129635016266E+02   -0.39258E-03   -0.82065E-04 16824   0.164E-01    0.872E-02
DAV:   3    -0.129636286742E+02   -0.12705E-03   -0.20797E-04 12776   0.755E-02    0.987E-03
DAV:   4    -0.129636283410E+02    0.33319E-06   -0.89667E-07 16840   0.508E-03    0.694E-03
DAV:   5    -0.129636278018E+02    0.53917E-06   -0.97162E-07 13344   0.443E-03
   1 F= -.12963628E+02 E0= -.12963628E+02  d E =-.134517E-17
  in kB     189.63529   189.94427   189.66140     0.00000     0.00000     0.00000
  external pressure =      189.75 kB  Pullay stress =        0.00 kB
